# Local structure and the atoms' vibrations: Zn3Ga8Co, polymorph F2 (part 2 of 2)

Zn3Ga8Co is treated as an alloy, with no charges.

## Ordering F2-567

The phonons are the learned potential's, from a supercell of 2544 atoms and a mesh of 10×6×6 wave vectors. Distances are those of its static structure, with no thermal expansion.

### Near contacts

Each row is a set of contacts that symmetry makes equal, in the first shell of its two elements. Two elements are listed if their shortest distance is within 1.25 times the larger of their nearest-neighbour distances. A shell ends at the widest gap in their distances that begins within 1.35 times the shortest. σ² is in Å². The last column is the share of the two atoms' separate motion at 300 K that their moving together removes.

| Pair | Length (Å) | In the primitive cell | σ² at 20 K | σ² at 100 K | σ² at 200 K | σ² at 300 K | σ² at 450 K | σ² at 600 K | Correlation |
| --- | --- | --- | --- | --- | --- | --- | --- | --- | --- |
| Zn–Co | 2.450 | 1 | 0.0024 | 0.0028 | 0.0039 | 0.0054 | 0.0078 | 0.0102 | 56% |
| Zn–Co | 2.486 | 1 | 0.0025 | 0.0029 | 0.0043 | 0.0059 | 0.0085 | 0.0112 | 52% |
| Zn–Co | 2.542 | 1 | 0.0028 | 0.0035 | 0.0053 | 0.0074 | 0.0108 | 0.0142 | 47% |
| Zn–Co | 2.545 | 1 | 0.0029 | 0.0037 | 0.0058 | 0.0083 | 0.0120 | 0.0159 | 47% |
| Zn–Co | 2.546 | 1 | 0.0029 | 0.0037 | 0.0058 | 0.0081 | 0.0119 | 0.0156 | 46% |
| Zn–Co | 2.554 | 1 | 0.0029 | 0.0037 | 0.0058 | 0.0082 | 0.0119 | 0.0158 | 47% |
| Zn–Co | 2.554 | 1 | 0.0028 | 0.0036 | 0.0055 | 0.0078 | 0.0113 | 0.0149 | 46% |
| Zn–Co | 2.563 | 1 | 0.0030 | 0.0039 | 0.0062 | 0.0087 | 0.0127 | 0.0168 | 45% |
| Zn–Co | 2.567 | 1 | 0.0030 | 0.0039 | 0.0062 | 0.0087 | 0.0127 | 0.0168 | 40% |
| Ga–Co | 2.339 | 1 | 0.0020 | 0.0022 | 0.0030 | 0.0040 | 0.0057 | 0.0074 | 65% |
| Ga–Co | 2.344 | 1 | 0.0021 | 0.0023 | 0.0031 | 0.0041 | 0.0058 | 0.0076 | 65% |
| Ga–Co | 2.362 | 1 | 0.0021 | 0.0024 | 0.0032 | 0.0043 | 0.0062 | 0.0081 | 63% |
| Ga–Co | 2.363 | 1 | 0.0021 | 0.0023 | 0.0032 | 0.0043 | 0.0061 | 0.0079 | 63% |
| Ga–Co | 2.364 | 1 | 0.0021 | 0.0024 | 0.0032 | 0.0043 | 0.0062 | 0.0081 | 62% |
| Ga–Co | 2.393 | 1 | 0.0022 | 0.0025 | 0.0036 | 0.0049 | 0.0070 | 0.0091 | 60% |
| Ga–Co | 2.402 | 1 | 0.0024 | 0.0028 | 0.0041 | 0.0056 | 0.0081 | 0.0107 | 57% |
| Ga–Co | 2.420 | 1 | 0.0025 | 0.0030 | 0.0045 | 0.0062 | 0.0090 | 0.0119 | 56% |
| Ga–Co | 2.421 | 1 | 0.0024 | 0.0029 | 0.0043 | 0.0060 | 0.0086 | 0.0113 | 57% |
| Ga–Co | 2.427 | 1 | 0.0024 | 0.0029 | 0.0042 | 0.0058 | 0.0083 | 0.0110 | 58% |
| Ga–Co | 2.429 | 1 | 0.0025 | 0.0031 | 0.0046 | 0.0064 | 0.0092 | 0.0122 | 54% |
| Ga–Co | 2.434 | 1 | 0.0025 | 0.0030 | 0.0045 | 0.0063 | 0.0091 | 0.0119 | 54% |
| Ga–Co | 2.434 | 1 | 0.0024 | 0.0029 | 0.0042 | 0.0058 | 0.0084 | 0.0110 | 56% |
| Ga–Co | 2.434 | 1 | 0.0024 | 0.0029 | 0.0043 | 0.0059 | 0.0086 | 0.0113 | 57% |
| Ga–Co | 2.459 | 1 | 0.0025 | 0.0030 | 0.0045 | 0.0062 | 0.0089 | 0.0118 | 53% |
| Ga–Co | 2.464 | 1 | 0.0025 | 0.0031 | 0.0046 | 0.0064 | 0.0093 | 0.0122 | 53% |
| Ga–Co | 2.465 | 1 | 0.0025 | 0.0031 | 0.0046 | 0.0064 | 0.0092 | 0.0121 | 53% |
| Ga–Co | 2.466 | 1 | 0.0026 | 0.0031 | 0.0046 | 0.0064 | 0.0092 | 0.0121 | 54% |
| Ga–Co | 2.478 | 1 | 0.0026 | 0.0033 | 0.0050 | 0.0070 | 0.0102 | 0.0134 | 51% |
| Ga–Co | 2.480 | 1 | 0.0026 | 0.0033 | 0.0050 | 0.0070 | 0.0102 | 0.0135 | 51% |
| Ga–Co | 2.498 | 1 | 0.0027 | 0.0034 | 0.0052 | 0.0073 | 0.0107 | 0.0140 | 48% |
| Ga–Co | 2.502 | 1 | 0.0028 | 0.0035 | 0.0054 | 0.0077 | 0.0111 | 0.0147 | 46% |
| Ga–Co | 2.504 | 1 | 0.0027 | 0.0033 | 0.0051 | 0.0072 | 0.0104 | 0.0137 | 49% |
| Ga–Co | 2.517 | 1 | 0.0029 | 0.0038 | 0.0060 | 0.0085 | 0.0124 | 0.0163 | 44% |
| Ga–Co | 2.522 | 1 | 0.0028 | 0.0037 | 0.0058 | 0.0081 | 0.0119 | 0.0156 | 45% |
| Ga–Co | 2.529 | 1 | 0.0029 | 0.0038 | 0.0061 | 0.0087 | 0.0126 | 0.0167 | 44% |
| Ga–Co | 2.548 | 1 | 0.0030 | 0.0041 | 0.0066 | 0.0094 | 0.0137 | 0.0181 | 40% |
| Zn–Zn | 2.560 | 1 | 0.0032 | 0.0043 | 0.0069 | 0.0099 | 0.0145 | 0.0192 | 73% |
| Zn–Zn | 2.618 | 1 | 0.0038 | 0.0057 | 0.0097 | 0.0140 | 0.0206 | 0.0274 | 76% |
| Zn–Zn | 2.618 | 1 | 0.0036 | 0.0051 | 0.0086 | 0.0125 | 0.0184 | 0.0243 | 60% |
| Zn–Zn | 2.627 | 1 | 0.0036 | 0.0055 | 0.0094 | 0.0136 | 0.0201 | 0.0267 | 64% |
| Zn–Zn | 2.630 | 1 | 0.0037 | 0.0057 | 0.0098 | 0.0142 | 0.0210 | 0.0278 | 66% |
| Zn–Zn | 2.681 | 1 | 0.0041 | 0.0070 | 0.0123 | 0.0179 | 0.0265 | 0.0352 | 55% |
| Zn–Zn | 2.716 | 1 | 0.0045 | 0.0077 | 0.0136 | 0.0199 | 0.0295 | 0.0392 | 49% |
| Zn–Zn | 2.742 | 1 | 0.0051 | 0.0103 | 0.0189 | 0.0278 | 0.0414 | 0.0550 | 56% |
| Zn–Zn | 2.766 | 1 | 0.0044 | 0.0073 | 0.0129 | 0.0188 | 0.0279 | 0.0371 | 48% |
| Zn–Zn | 2.821 | 1 | 0.0050 | 0.0097 | 0.0176 | 0.0259 | 0.0385 | 0.0511 | 46% |
| Zn–Zn | 2.830 | 1 | 0.0051 | 0.0098 | 0.0178 | 0.0262 | 0.0389 | 0.0517 | 45% |
| Zn–Zn | 2.893 | 1 | 0.0053 | 0.0101 | 0.0186 | 0.0273 | 0.0406 | 0.0540 | 31% |
| Zn–Zn | 3.054 | 1 | 0.0086 | 0.0240 | 0.0463 | 0.0689 | 0.1031 | 0.1373 | −9% |
| Zn–Ga | 2.482 | 1 | 0.0025 | 0.0031 | 0.0046 | 0.0065 | 0.0094 | 0.0124 | 71% |
| Zn–Ga | 2.514 | 1 | 0.0028 | 0.0035 | 0.0054 | 0.0076 | 0.0111 | 0.0147 | 78% |
| Zn–Ga | 2.548 | 1 | 0.0029 | 0.0039 | 0.0061 | 0.0087 | 0.0128 | 0.0169 | 79% |
| Zn–Ga | 2.566 | 1 | 0.0032 | 0.0044 | 0.0072 | 0.0103 | 0.0151 | 0.0200 | 76% |
| Zn–Ga | 2.568 | 1 | 0.0030 | 0.0040 | 0.0065 | 0.0092 | 0.0135 | 0.0179 | 64% |
| Zn–Ga | 2.568 | 1 | 0.0030 | 0.0042 | 0.0067 | 0.0096 | 0.0141 | 0.0187 | 75% |
| Zn–Ga | 2.571 | 1 | 0.0030 | 0.0041 | 0.0066 | 0.0095 | 0.0139 | 0.0183 | 72% |
| Zn–Ga | 2.573 | 1 | 0.0030 | 0.0040 | 0.0064 | 0.0092 | 0.0135 | 0.0178 | 78% |
| Zn–Ga | 2.577 | 1 | 0.0029 | 0.0038 | 0.0061 | 0.0086 | 0.0126 | 0.0167 | 73% |
| Zn–Ga | 2.582 | 1 | 0.0031 | 0.0042 | 0.0068 | 0.0096 | 0.0141 | 0.0187 | 73% |
| Zn–Ga | 2.585 | 1 | 0.0033 | 0.0047 | 0.0078 | 0.0113 | 0.0166 | 0.0219 | 83% |
| Zn–Ga | 2.586 | 1 | 0.0032 | 0.0045 | 0.0073 | 0.0105 | 0.0155 | 0.0205 | 70% |
| Zn–Ga | 2.586 | 1 | 0.0032 | 0.0046 | 0.0075 | 0.0108 | 0.0158 | 0.0210 | 72% |
| Zn–Ga | 2.589 | 1 | 0.0033 | 0.0046 | 0.0076 | 0.0109 | 0.0160 | 0.0212 | 73% |
| Zn–Ga | 2.592 | 1 | 0.0030 | 0.0041 | 0.0066 | 0.0094 | 0.0137 | 0.0182 | 77% |
| Zn–Ga | 2.594 | 1 | 0.0032 | 0.0045 | 0.0074 | 0.0106 | 0.0156 | 0.0206 | 70% |
| Zn–Ga | 2.599 | 1 | 0.0031 | 0.0041 | 0.0066 | 0.0095 | 0.0139 | 0.0184 | 73% |
| Zn–Ga | 2.601 | 1 | 0.0030 | 0.0040 | 0.0065 | 0.0093 | 0.0136 | 0.0180 | 73% |
| Zn–Ga | 2.606 | 1 | 0.0032 | 0.0046 | 0.0076 | 0.0108 | 0.0159 | 0.0211 | 62% |
| Zn–Ga | 2.620 | 1 | 0.0033 | 0.0049 | 0.0082 | 0.0118 | 0.0174 | 0.0231 | 69% |
| Zn–Ga | 2.624 | 1 | 0.0034 | 0.0051 | 0.0087 | 0.0125 | 0.0185 | 0.0245 | 62% |
| Zn–Ga | 2.631 | 1 | 0.0034 | 0.0051 | 0.0086 | 0.0125 | 0.0184 | 0.0244 | 67% |
| Zn–Ga | 2.648 | 1 | 0.0035 | 0.0051 | 0.0086 | 0.0124 | 0.0182 | 0.0241 | 61% |
| Zn–Ga | 2.651 | 1 | 0.0038 | 0.0060 | 0.0103 | 0.0150 | 0.0221 | 0.0294 | 73% |
| Zn–Ga | 2.652 | 1 | 0.0036 | 0.0057 | 0.0098 | 0.0143 | 0.0211 | 0.0280 | 59% |
| Zn–Ga | 2.668 | 1 | 0.0039 | 0.0063 | 0.0110 | 0.0160 | 0.0236 | 0.0314 | 78% |
| Zn–Ga | 2.671 | 1 | 0.0038 | 0.0058 | 0.0101 | 0.0146 | 0.0216 | 0.0286 | 63% |
| Zn–Ga | 2.671 | 1 | 0.0038 | 0.0060 | 0.0103 | 0.0150 | 0.0222 | 0.0294 | 56% |
| Zn–Ga | 2.698 | 1 | 0.0038 | 0.0058 | 0.0099 | 0.0144 | 0.0212 | 0.0281 | 55% |
| Zn–Ga | 2.716 | 1 | 0.0038 | 0.0060 | 0.0104 | 0.0151 | 0.0223 | 0.0296 | 63% |
| Zn–Ga | 2.720 | 1 | 0.0038 | 0.0060 | 0.0104 | 0.0152 | 0.0224 | 0.0297 | 67% |
| Zn–Ga | 2.721 | 1 | 0.0042 | 0.0072 | 0.0127 | 0.0185 | 0.0274 | 0.0364 | 52% |
| Zn–Ga | 2.729 | 1 | 0.0044 | 0.0073 | 0.0130 | 0.0190 | 0.0281 | 0.0373 | 66% |
| Zn–Ga | 2.736 | 1 | 0.0041 | 0.0067 | 0.0117 | 0.0171 | 0.0253 | 0.0335 | 54% |
| Zn–Ga | 2.740 | 1 | 0.0039 | 0.0061 | 0.0106 | 0.0154 | 0.0228 | 0.0303 | 61% |
| Zn–Ga | 2.743 | 1 | 0.0039 | 0.0062 | 0.0108 | 0.0158 | 0.0233 | 0.0310 | 63% |
| Zn–Ga | 2.749 | 1 | 0.0040 | 0.0065 | 0.0113 | 0.0165 | 0.0244 | 0.0323 | 59% |
| Zn–Ga | 2.750 | 1 | 0.0043 | 0.0073 | 0.0129 | 0.0188 | 0.0279 | 0.0370 | 46% |
| Zn–Ga | 2.763 | 1 | 0.0043 | 0.0076 | 0.0135 | 0.0198 | 0.0294 | 0.0391 | 55% |
| Zn–Ga | 2.766 | 1 | 0.0052 | 0.0108 | 0.0200 | 0.0295 | 0.0440 | 0.0585 | 52% |
| Zn–Ga | 2.766 | 1 | 0.0041 | 0.0068 | 0.0119 | 0.0174 | 0.0257 | 0.0342 | 63% |
| Zn–Ga | 2.772 | 1 | 0.0049 | 0.0094 | 0.0171 | 0.0252 | 0.0375 | 0.0498 | 42% |
| Zn–Ga | 2.787 | 1 | 0.0042 | 0.0070 | 0.0123 | 0.0180 | 0.0267 | 0.0354 | 52% |
| Zn–Ga | 2.789 | 1 | 0.0046 | 0.0090 | 0.0163 | 0.0239 | 0.0356 | 0.0473 | 38% |
| Zn–Ga | 2.792 | 1 | 0.0041 | 0.0070 | 0.0123 | 0.0179 | 0.0266 | 0.0353 | 56% |
| Zn–Ga | 2.803 | 1 | 0.0049 | 0.0097 | 0.0178 | 0.0262 | 0.0389 | 0.0517 | 44% |
| Zn–Ga | 2.803 | 1 | 0.0052 | 0.0111 | 0.0205 | 0.0302 | 0.0450 | 0.0598 | 26% |
| Zn–Ga | 2.805 | 1 | 0.0046 | 0.0084 | 0.0151 | 0.0221 | 0.0329 | 0.0436 | 42% |
| Zn–Ga | 2.817 | 1 | 0.0049 | 0.0097 | 0.0177 | 0.0261 | 0.0387 | 0.0515 | 21% |
| Zn–Ga | 2.832 | 1 | 0.0055 | 0.0118 | 0.0220 | 0.0325 | 0.0484 | 0.0643 | 24% |
| Zn–Ga | 2.841 | 1 | 0.0051 | 0.0108 | 0.0199 | 0.0294 | 0.0437 | 0.0581 | 15% |
| Zn–Ga | 2.856 | 1 | 0.0044 | 0.0081 | 0.0145 | 0.0213 | 0.0316 | 0.0420 | 40% |
| Zn–Ga | 2.869 | 1 | 0.0058 | 0.0126 | 0.0235 | 0.0348 | 0.0518 | 0.0690 | 38% |
| Zn–Ga | 2.870 | 1 | 0.0055 | 0.0120 | 0.0223 | 0.0330 | 0.0492 | 0.0654 | 32% |
| Zn–Ga | 2.882 | 1 | 0.0060 | 0.0133 | 0.0248 | 0.0368 | 0.0548 | 0.0730 | 25% |
| Zn–Ga | 2.888 | 1 | 0.0063 | 0.0145 | 0.0274 | 0.0406 | 0.0605 | 0.0805 | 38% |
| Zn–Ga | 2.909 | 1 | 0.0060 | 0.0146 | 0.0276 | 0.0409 | 0.0611 | 0.0813 | −1% |
| Zn–Ga | 2.916 | 1 | 0.0049 | 0.0095 | 0.0173 | 0.0254 | 0.0378 | 0.0502 | 38% |
| Zn–Ga | 2.926 | 1 | 0.0048 | 0.0091 | 0.0166 | 0.0244 | 0.0363 | 0.0482 | 39% |
| Zn–Ga | 2.937 | 1 | 0.0066 | 0.0157 | 0.0298 | 0.0442 | 0.0659 | 0.0877 | 12% |
| Zn–Ga | 2.947 | 1 | 0.0049 | 0.0091 | 0.0164 | 0.0242 | 0.0359 | 0.0478 | 45% |
| Zn–Ga | 2.966 | 1 | 0.0050 | 0.0098 | 0.0179 | 0.0264 | 0.0392 | 0.0522 | 35% |
| Zn–Ga | 2.977 | 1 | 0.0050 | 0.0097 | 0.0177 | 0.0261 | 0.0388 | 0.0515 | 27% |
| Zn–Ga | 3.005 | 1 | 0.0068 | 0.0170 | 0.0323 | 0.0480 | 0.0717 | 0.0955 | −7% |
| Zn–Ga | 3.006 | 1 | 0.0048 | 0.0088 | 0.0160 | 0.0235 | 0.0349 | 0.0464 | 33% |
| Zn–Ga | 3.011 | 1 | 0.0071 | 0.0185 | 0.0353 | 0.0525 | 0.0784 | 0.1044 | −9% |
| Zn–Ga | 3.065 | 1 | 0.0053 | 0.0105 | 0.0193 | 0.0285 | 0.0424 | 0.0564 | 25% |
| Zn–Ga | 3.084 | 1 | 0.0048 | 0.0090 | 0.0162 | 0.0239 | 0.0355 | 0.0472 | 34% |
| Zn–Ga | 3.091 | 1 | 0.0052 | 0.0103 | 0.0189 | 0.0278 | 0.0414 | 0.0550 | 25% |
| Zn–Ga | 3.091 | 1 | 0.0048 | 0.0091 | 0.0165 | 0.0242 | 0.0360 | 0.0478 | 30% |
| Zn–Ga | 3.107 | 1 | 0.0051 | 0.0104 | 0.0192 | 0.0283 | 0.0422 | 0.0561 | 18% |
| Zn–Ga | 3.117 | 1 | 0.0054 | 0.0114 | 0.0212 | 0.0313 | 0.0466 | 0.0619 | 15% |
| Zn–Ga | 3.140 | 1 | 0.0052 | 0.0104 | 0.0191 | 0.0282 | 0.0420 | 0.0559 | 25% |
| Zn–Ga | 3.142 | 1 | 0.0074 | 0.0194 | 0.0371 | 0.0552 | 0.0825 | 0.1099 | −5% |
| Zn–Ga | 3.147 | 1 | 0.0086 | 0.0245 | 0.0473 | 0.0704 | 0.1053 | 0.1403 | −7% |
| Zn–Ga | 3.187 | 1 | 0.0091 | 0.0274 | 0.0531 | 0.0791 | 0.1183 | 0.1576 | −13% |
| Zn–Ga | 3.194 | 1 | 0.0054 | 0.0110 | 0.0204 | 0.0301 | 0.0448 | 0.0595 | 20% |
| Zn–Ga | 3.270 | 1 | 0.0089 | 0.0263 | 0.0509 | 0.0759 | 0.1135 | 0.1511 | −14% |
| Ga–Ga | 2.407 | 1 | 0.0020 | 0.0022 | 0.0031 | 0.0042 | 0.0060 | 0.0078 | 76% |
| Ga–Ga | 2.416 | 1 | 0.0020 | 0.0023 | 0.0032 | 0.0044 | 0.0062 | 0.0081 | 78% |
| Ga–Ga | 2.427 | 1 | 0.0020 | 0.0023 | 0.0032 | 0.0043 | 0.0062 | 0.0081 | 78% |
| Ga–Ga | 2.435 | 1 | 0.0021 | 0.0023 | 0.0033 | 0.0044 | 0.0064 | 0.0083 | 78% |
| Ga–Ga | 2.468 | 1 | 0.0022 | 0.0026 | 0.0038 | 0.0053 | 0.0076 | 0.0099 | 73% |
| Ga–Ga | 2.511 | 1 | 0.0024 | 0.0029 | 0.0044 | 0.0062 | 0.0090 | 0.0119 | 70% |
| Ga–Ga | 2.521 | 1 | 0.0025 | 0.0031 | 0.0047 | 0.0066 | 0.0096 | 0.0127 | 70% |
| Ga–Ga | 2.548 | 1 | 0.0027 | 0.0036 | 0.0056 | 0.0080 | 0.0116 | 0.0154 | 81% |
| Ga–Ga | 2.578 | 1 | 0.0028 | 0.0038 | 0.0061 | 0.0086 | 0.0126 | 0.0167 | 79% |
| Ga–Ga | 2.587 | 1 | 0.0029 | 0.0038 | 0.0061 | 0.0087 | 0.0127 | 0.0168 | 78% |
| Ga–Ga | 2.594 | 1 | 0.0031 | 0.0042 | 0.0069 | 0.0099 | 0.0146 | 0.0193 | 80% |
| Ga–Ga | 2.601 | 1 | 0.0028 | 0.0036 | 0.0057 | 0.0080 | 0.0117 | 0.0155 | 80% |
| Ga–Ga | 2.602 | 1 | 0.0030 | 0.0041 | 0.0067 | 0.0095 | 0.0140 | 0.0185 | 76% |
| Ga–Ga | 2.603 | 1 | 0.0029 | 0.0039 | 0.0063 | 0.0090 | 0.0133 | 0.0175 | 61% |
| Ga–Ga | 2.616 | 1 | 0.0032 | 0.0045 | 0.0074 | 0.0107 | 0.0157 | 0.0208 | 77% |
| Ga–Ga | 2.618 | 1 | 0.0029 | 0.0037 | 0.0059 | 0.0085 | 0.0124 | 0.0164 | 78% |
| Ga–Ga | 2.627 | 1 | 0.0031 | 0.0044 | 0.0072 | 0.0103 | 0.0151 | 0.0200 | 70% |
| Ga–Ga | 2.630 | 1 | 0.0033 | 0.0049 | 0.0082 | 0.0118 | 0.0174 | 0.0231 | 73% |
| Ga–Ga | 2.631 | 1 | 0.0029 | 0.0039 | 0.0062 | 0.0088 | 0.0129 | 0.0170 | 77% |
| Ga–Ga | 2.637 | 1 | 0.0029 | 0.0040 | 0.0065 | 0.0093 | 0.0136 | 0.0179 | 75% |
| Ga–Ga | 2.641 | 1 | 0.0030 | 0.0040 | 0.0066 | 0.0094 | 0.0138 | 0.0183 | 79% |
| Ga–Ga | 2.647 | 1 | 0.0029 | 0.0039 | 0.0063 | 0.0089 | 0.0131 | 0.0173 | 74% |
| Ga–Ga | 2.650 | 1 | 0.0034 | 0.0050 | 0.0083 | 0.0120 | 0.0177 | 0.0235 | 76% |
| Ga–Ga | 2.654 | 1 | 0.0030 | 0.0041 | 0.0068 | 0.0097 | 0.0142 | 0.0188 | 77% |
| Ga–Ga | 2.654 | 1 | 0.0030 | 0.0040 | 0.0064 | 0.0091 | 0.0134 | 0.0177 | 73% |
| Ga–Ga | 2.665 | 1 | 0.0030 | 0.0044 | 0.0072 | 0.0104 | 0.0152 | 0.0201 | 73% |
| Ga–Ga | 2.668 | 1 | 0.0036 | 0.0056 | 0.0096 | 0.0140 | 0.0206 | 0.0274 | 73% |
| Ga–Ga | 2.669 | 1 | 0.0030 | 0.0042 | 0.0069 | 0.0098 | 0.0145 | 0.0191 | 71% |
| Ga–Ga | 2.675 | 1 | 0.0036 | 0.0054 | 0.0093 | 0.0135 | 0.0199 | 0.0264 | 78% |
| Ga–Ga | 2.676 | 1 | 0.0031 | 0.0042 | 0.0070 | 0.0100 | 0.0146 | 0.0194 | 75% |
| Ga–Ga | 2.688 | 1 | 0.0035 | 0.0055 | 0.0094 | 0.0137 | 0.0202 | 0.0268 | 60% |
| Ga–Ga | 2.689 | 1 | 0.0036 | 0.0055 | 0.0093 | 0.0135 | 0.0200 | 0.0265 | 73% |
| Ga–Ga | 2.695 | 1 | 0.0037 | 0.0057 | 0.0098 | 0.0143 | 0.0211 | 0.0280 | 76% |
| Ga–Ga | 2.711 | 1 | 0.0036 | 0.0054 | 0.0091 | 0.0133 | 0.0196 | 0.0259 | 62% |
| Ga–Ga | 2.714 | 1 | 0.0037 | 0.0061 | 0.0107 | 0.0156 | 0.0230 | 0.0305 | 58% |
| Ga–Ga | 2.729 | 1 | 0.0033 | 0.0048 | 0.0081 | 0.0117 | 0.0172 | 0.0228 | 68% |
| Ga–Ga | 2.740 | 1 | 0.0037 | 0.0057 | 0.0097 | 0.0141 | 0.0208 | 0.0276 | 54% |
| Ga–Ga | 2.744 | 1 | 0.0039 | 0.0065 | 0.0114 | 0.0166 | 0.0245 | 0.0326 | 47% |
| Ga–Ga | 2.750 | 1 | 0.0041 | 0.0074 | 0.0132 | 0.0193 | 0.0286 | 0.0380 | 54% |
| Ga–Ga | 2.755 | 1 | 0.0038 | 0.0060 | 0.0103 | 0.0150 | 0.0222 | 0.0295 | 55% |
| Ga–Ga | 2.766 | 1 | 0.0039 | 0.0063 | 0.0111 | 0.0161 | 0.0239 | 0.0317 | 57% |
| Ga–Ga | 2.784 | 1 | 0.0042 | 0.0072 | 0.0128 | 0.0188 | 0.0279 | 0.0370 | 59% |
| Ga–Ga | 2.784 | 1 | 0.0042 | 0.0075 | 0.0135 | 0.0197 | 0.0293 | 0.0389 | 42% |
| Ga–Ga | 2.788 | 1 | 0.0042 | 0.0080 | 0.0143 | 0.0210 | 0.0312 | 0.0415 | 45% |
| Ga–Ga | 2.788 | 1 | 0.0039 | 0.0063 | 0.0110 | 0.0161 | 0.0238 | 0.0316 | 51% |
| Ga–Ga | 2.790 | 1 | 0.0044 | 0.0081 | 0.0147 | 0.0215 | 0.0320 | 0.0425 | 45% |
| Ga–Ga | 2.796 | 1 | 0.0037 | 0.0057 | 0.0099 | 0.0144 | 0.0213 | 0.0282 | 63% |
| Ga–Ga | 2.796 | 1 | 0.0036 | 0.0057 | 0.0098 | 0.0143 | 0.0211 | 0.0280 | 57% |
| Ga–Ga | 2.809 | 1 | 0.0043 | 0.0081 | 0.0146 | 0.0214 | 0.0318 | 0.0423 | 30% |
| Ga–Ga | 2.813 | 1 | 0.0037 | 0.0058 | 0.0101 | 0.0146 | 0.0216 | 0.0287 | 58% |
| Ga–Ga | 2.814 | 1 | 0.0042 | 0.0070 | 0.0123 | 0.0180 | 0.0267 | 0.0355 | 49% |
| Ga–Ga | 2.828 | 1 | 0.0044 | 0.0083 | 0.0150 | 0.0220 | 0.0326 | 0.0434 | 43% |
| Ga–Ga | 2.839 | 1 | 0.0043 | 0.0076 | 0.0137 | 0.0201 | 0.0298 | 0.0396 | 45% |
| Ga–Ga | 2.858 | 1 | 0.0049 | 0.0095 | 0.0174 | 0.0256 | 0.0381 | 0.0507 | 47% |
| Ga–Ga | 2.859 | 1 | 0.0045 | 0.0082 | 0.0147 | 0.0216 | 0.0321 | 0.0426 | 42% |
| Ga–Ga | 2.875 | 1 | 0.0053 | 0.0115 | 0.0215 | 0.0317 | 0.0473 | 0.0629 | 43% |
| Ga–Ga | 2.884 | 1 | 0.0046 | 0.0087 | 0.0158 | 0.0233 | 0.0346 | 0.0460 | 44% |
| Ga–Ga | 2.886 | 1 | 0.0053 | 0.0113 | 0.0209 | 0.0309 | 0.0460 | 0.0612 | 27% |
| Ga–Ga | 2.891 | 1 | 0.0049 | 0.0100 | 0.0184 | 0.0271 | 0.0403 | 0.0536 | 18% |
| Ga–Ga | 2.899 | 1 | 0.0043 | 0.0077 | 0.0138 | 0.0202 | 0.0300 | 0.0398 | 61% |
| Ga–Ga | 2.908 | 1 | 0.0040 | 0.0068 | 0.0119 | 0.0174 | 0.0258 | 0.0342 | 42% |
| Ga–Ga | 2.909 | 1 | 0.0050 | 0.0099 | 0.0181 | 0.0267 | 0.0398 | 0.0529 | 44% |
| Ga–Ga | 2.914 | 1 | 0.0039 | 0.0062 | 0.0108 | 0.0157 | 0.0233 | 0.0309 | 51% |
| Ga–Ga | 2.918 | 1 | 0.0040 | 0.0065 | 0.0113 | 0.0165 | 0.0244 | 0.0324 | 54% |
| Ga–Ga | 2.924 | 1 | 0.0049 | 0.0098 | 0.0180 | 0.0265 | 0.0394 | 0.0524 | 38% |
| Ga–Ga | 2.932 | 1 | 0.0041 | 0.0068 | 0.0121 | 0.0177 | 0.0262 | 0.0348 | 39% |
| Ga–Ga | 2.964 | 1 | 0.0045 | 0.0083 | 0.0149 | 0.0219 | 0.0325 | 0.0432 | 41% |
| Ga–Ga | 2.968 | 1 | 0.0044 | 0.0078 | 0.0141 | 0.0206 | 0.0306 | 0.0406 | 39% |
| Ga–Ga | 2.977 | 1 | 0.0040 | 0.0068 | 0.0121 | 0.0177 | 0.0262 | 0.0348 | 48% |
| Ga–Ga | 2.994 | 1 | 0.0041 | 0.0069 | 0.0122 | 0.0178 | 0.0264 | 0.0351 | 47% |
| Ga–Ga | 3.018 | 1 | 0.0045 | 0.0086 | 0.0155 | 0.0228 | 0.0339 | 0.0450 | 37% |
| Ga–Ga | 3.019 | 1 | 0.0067 | 0.0169 | 0.0321 | 0.0477 | 0.0712 | 0.0948 | 2% |
| Ga–Ga | 3.021 | 1 | 0.0042 | 0.0079 | 0.0142 | 0.0209 | 0.0310 | 0.0412 | 39% |
| Ga–Ga | 3.026 | 1 | 0.0043 | 0.0080 | 0.0145 | 0.0212 | 0.0315 | 0.0419 | 34% |
| Ga–Ga | 3.027 | 1 | 0.0044 | 0.0078 | 0.0139 | 0.0204 | 0.0303 | 0.0403 | 36% |
| Ga–Ga | 3.032 | 1 | 0.0044 | 0.0078 | 0.0140 | 0.0205 | 0.0305 | 0.0405 | 32% |
| Ga–Ga | 3.039 | 1 | 0.0044 | 0.0083 | 0.0151 | 0.0221 | 0.0329 | 0.0437 | 35% |
| Ga–Ga | 3.050 | 1 | 0.0045 | 0.0087 | 0.0159 | 0.0234 | 0.0347 | 0.0462 | 41% |
| Ga–Ga | 3.059 | 1 | 0.0041 | 0.0071 | 0.0126 | 0.0185 | 0.0274 | 0.0364 | 40% |
| Ga–Ga | 3.060 | 1 | 0.0041 | 0.0071 | 0.0126 | 0.0184 | 0.0273 | 0.0363 | 45% |
| Ga–Ga | 3.066 | 1 | 0.0045 | 0.0089 | 0.0162 | 0.0238 | 0.0354 | 0.0470 | 39% |
| Ga–Ga | 3.075 | 1 | 0.0043 | 0.0077 | 0.0137 | 0.0201 | 0.0298 | 0.0396 | 35% |
| Ga–Ga | 3.092 | 1 | 0.0069 | 0.0184 | 0.0352 | 0.0523 | 0.0781 | 0.1040 | −10% |
| Ga–Ga | 3.095 | 1 | 0.0070 | 0.0188 | 0.0359 | 0.0534 | 0.0799 | 0.1063 | −8% |
| Ga–Ga | 3.116 | 1 | 0.0044 | 0.0079 | 0.0141 | 0.0207 | 0.0308 | 0.0409 | 31% |
| Ga–Ga | 3.137 | 1 | 0.0045 | 0.0082 | 0.0149 | 0.0219 | 0.0325 | 0.0431 | 29% |
| Ga–Ga | 3.143 | 1 | 0.0077 | 0.0216 | 0.0415 | 0.0618 | 0.0924 | 0.1230 | −8% |
| Ga–Ga | 3.149 | 1 | 0.0044 | 0.0080 | 0.0144 | 0.0211 | 0.0313 | 0.0416 | 31% |
| Ga–Ga | 3.158 | 1 | 0.0042 | 0.0071 | 0.0125 | 0.0183 | 0.0272 | 0.0361 | 41% |
| Ga–Ga | 3.183 | 1 | 0.0045 | 0.0085 | 0.0153 | 0.0225 | 0.0335 | 0.0445 | 27% |
| Ga–Ga | 3.195 | 1 | 0.0043 | 0.0077 | 0.0138 | 0.0203 | 0.0301 | 0.0400 | 36% |
| Ga–Ga | 3.196 | 1 | 0.0046 | 0.0084 | 0.0152 | 0.0223 | 0.0332 | 0.0441 | 27% |
| Ga–Ga | 3.207 | 1 | 0.0081 | 0.0240 | 0.0463 | 0.0689 | 0.1031 | 0.1373 | −17% |
| Ga–Ga | 3.213 | 1 | 0.0082 | 0.0235 | 0.0453 | 0.0675 | 0.1010 | 0.1345 | −11% |

Where a shell is narrow, a measurement sees its thermal σ² and the static variance of its lengths added together. By kind, and split at any gap of over 0.2 Å, these are:

| Pair | Contacts in the primitive cell | Mean length (Å) | Static variance (Å²) | Thermal σ² at 20 K (Å²) | At 300 K | Range of lengths (Å) | Range of σ² at 300 K |
| --- | --- | --- | --- | --- | --- | --- | --- |
| Zn–Co | 9 | 2.534 | 0.0014 | 0.0028 | 0.0076 | 2.450 to 2.567 | 0.0054 to 0.0087 |
| Ga–Co | 27 | 2.444 | 0.0033 | 0.0025 | 0.0063 | 2.339 to 2.548 | 0.0040 to 0.0094 |
| Zn–Zn | 13 | 2.735 | 0.0175 | 0.0046 | 0.0228 | 2.560 to 3.054 | 0.0099 to 0.0689 |
| Zn–Ga | 78 | 2.794 | 0.0379 | 0.0045 | 0.0230 | 2.482 to 3.270 | 0.0065 to 0.0791 |
| Ga–Ga | 94 | 2.821 | 0.0434 | 0.0040 | 0.0187 | 2.407 to 3.213 | 0.0042 to 0.0689 |

### Pair distribution

Every pair within 13.5 Å adds a Gaussian of variance σ² at its distance. With ρᵢⱼ(r) the pairs of two elements per Å and per atom, each counted from both of its atoms, ρ the atoms per Å³ and w an element's weight, G(r) = Σ wᵢ·wⱼ·ρᵢⱼ(r)/(⟨w⟩²·r) − 4πr·ρ. Here ρ = 1/16.828. For X-rays w is taken as the atomic number, and for neutrons it is the natural element's scattering length in pymatgen's table. At 300 K, in 1/Å²:

| r (Å) | X-rays | neutrons |
| --- | --- | --- |
| 1.20 | −0.90 | −0.90 |
| 1.30 | −0.97 | −0.97 |
| 1.40 | −1.05 | −1.05 |
| 1.50 | −1.12 | −1.12 |
| 1.60 | −1.19 | −1.19 |
| 1.70 | −1.27 | −1.27 |
| 1.80 | −1.34 | −1.34 |
| 1.90 | −1.42 | −1.42 |
| 2.00 | −1.49 | −1.49 |
| 2.10 | −1.57 | −1.57 |
| 2.20 | −1.59 | −1.61 |
| 2.30 | −0.85 | −1.20 |
| 2.40 | 1.26 | 0.41 |
| 2.50 | 3.05 | 2.26 |
| 2.60 | 3.82 | 3.66 |
| 2.70 | 3.14 | 3.43 |
| 2.80 | 1.98 | 2.31 |
| 2.90 | 1.11 | 1.42 |
| 3.00 | 0.44 | 0.72 |
| 3.10 | −0.20 | 0.04 |
| 3.20 | −0.80 | −0.63 |
| 3.30 | −1.23 | −1.12 |
| 3.40 | −1.39 | −1.28 |
| 3.50 | −1.27 | −1.15 |
| 3.60 | −1.00 | −0.84 |
| 3.70 | −0.70 | −0.50 |
| 3.80 | −0.50 | −0.25 |
| 3.90 | −0.38 | −0.12 |
| 4.00 | −0.30 | −0.03 |
| 4.10 | −0.21 | 0.05 |
| 4.20 | −0.11 | 0.07 |
| 4.30 | 0.14 | 0.10 |
| 4.40 | 0.61 | 0.31 |
| 4.50 | 1.18 | 0.69 |
| 4.60 | 1.48 | 0.89 |
| 4.70 | 1.24 | 0.63 |
| 4.80 | 0.69 | 0.18 |
| 4.90 | 0.26 | −0.14 |
| 5.00 | −0.07 | −0.33 |
| 5.10 | −0.42 | −0.52 |
| 5.20 | −0.76 | −0.71 |
| 5.30 | −1.00 | −0.84 |
| 5.40 | −1.10 | −0.89 |
| 5.50 | −1.08 | −0.85 |
| 5.60 | −1.00 | −0.76 |
| 5.70 | −0.88 | −0.62 |
| 5.80 | −0.68 | −0.39 |
| 5.90 | −0.34 | −0.06 |
| 6.00 | 0.13 | 0.39 |
| 6.10 | 0.69 | 0.94 |
| 6.20 | 1.26 | 1.53 |
| 6.30 | 1.72 | 1.96 |
| 6.40 | 1.94 | 2.02 |
| 6.50 | 1.70 | 1.59 |
| 6.60 | 1.15 | 0.92 |
| 6.70 | 0.69 | 0.35 |
| 6.80 | 0.30 | −0.06 |
| 6.90 | −0.21 | −0.47 |
| 7.00 | −0.73 | −0.89 |
| 7.10 | −1.09 | −1.18 |
| 7.20 | −1.26 | −1.34 |
| 7.30 | −1.33 | −1.43 |
| 7.40 | −1.31 | −1.44 |
| 7.50 | −1.13 | −1.25 |
| 7.60 | −0.80 | −0.86 |
| 7.70 | −0.49 | −0.41 |
| 7.80 | −0.29 | −0.10 |
| 7.90 | −0.24 | 0.02 |
| 8.00 | −0.23 | 0.04 |

### Kinetic energies and isotopes

An atom's kinetic energy K is half of its share of every mode's energy, and its mean force constant is its mass times its mean square angular frequency. K exceeds the classical 3kT/2 by an amount that, when hot, goes as the force constant over the mass, so among one element's sites the stiffest draws the heavy isotopes most. Modes too soft to count elsewhere are given their classical energy here. For a nominal isotope one unit heavier than the element's mean mass m, whether or not it has one, ln β = (K/kT − 3/2)/(m + 1), to first order in the mass. For the first site below at 300 K that is (42.788/25.852 − 1.5)/(58.93 + 1) = 2.59×10⁻³. Between two phases at equilibrium the difference of their 1000 ln β is the vibrational part of the fractionation, per thousand. In the heaviest elements the nucleus's size matters more.

| Element | Atoms | Nearest neighbour (Å) | K at 20 K (meV) | K at 300 K | K at 600 K | Force constant (N/m) | 1000 ln β at 300 K | At 600 K |
| --- | --- | --- | --- | --- | --- | --- | --- | --- |
| Co | 1 | 2.339 | 21.076 | 42.788 | 79.598 | 192 | 2.59 | 0.66 |
| Co | 1 | 2.364 | 20.505 | 42.562 | 79.481 | 181 | 2.44 | 0.62 |
| Co | 1 | 2.362 | 20.782 | 42.663 | 79.533 | 186 | 2.51 | 0.64 |
| Co | 1 | 2.363 | 20.385 | 42.510 | 79.454 | 178 | 2.41 | 0.61 |
| Zn | 1 | 2.554 | 11.893 | 40.200 | 78.274 | 75 | 0.83 | 0.21 |
| Zn | 1 | 2.548 | 11.392 | 40.159 | 78.253 | 73 | 0.81 | 0.20 |
| Zn | 1 | 2.567 | 9.592 | 39.739 | 78.040 | 50 | 0.56 | 0.14 |
| Zn | 1 | 2.568 | 10.844 | 40.035 | 78.190 | 66 | 0.73 | 0.18 |
| Zn | 1 | 2.554 | 11.758 | 40.151 | 78.248 | 72 | 0.80 | 0.20 |
| Zn | 1 | 2.545 | 11.593 | 40.155 | 78.251 | 72 | 0.80 | 0.20 |
| Zn | 1 | 2.450 | 10.280 | 39.930 | 78.138 | 61 | 0.67 | 0.17 |
| Zn | 1 | 2.482 | 12.307 | 40.314 | 78.331 | 81 | 0.89 | 0.23 |
| Zn | 1 | 2.546 | 9.925 | 39.783 | 78.062 | 53 | 0.59 | 0.15 |
| Zn | 1 | 2.563 | 11.520 | 40.103 | 78.224 | 69 | 0.77 | 0.19 |
| Zn | 1 | 2.560 | 11.733 | 40.173 | 78.260 | 73 | 0.81 | 0.20 |
| Zn | 1 | 2.514 | 11.286 | 40.108 | 78.227 | 70 | 0.78 | 0.20 |
| Ga | 1 | 2.502 | 9.869 | 39.803 | 78.072 | 57 | 0.56 | 0.14 |
| Ga | 1 | 2.568 | 11.496 | 40.133 | 78.239 | 76 | 0.74 | 0.19 |
| Ga | 1 | 2.466 | 12.427 | 40.314 | 78.331 | 86 | 0.84 | 0.21 |
| Ga | 1 | 2.582 | 11.326 | 40.087 | 78.216 | 73 | 0.72 | 0.18 |
| Ga | 1 | 2.434 | 12.674 | 40.443 | 78.398 | 93 | 0.91 | 0.23 |
| Ga | 1 | 2.548 | 11.274 | 40.108 | 78.227 | 74 | 0.73 | 0.18 |
| Ga | 1 | 2.427 | 12.597 | 40.435 | 78.394 | 93 | 0.91 | 0.23 |
| Ga | 1 | 2.571 | 11.551 | 40.136 | 78.241 | 76 | 0.74 | 0.19 |
| Ga | 1 | 2.435 | 12.865 | 40.488 | 78.421 | 96 | 0.94 | 0.24 |
| Ga | 1 | 2.416 | 12.724 | 40.508 | 78.432 | 97 | 0.95 | 0.24 |
| Ga | 1 | 2.435 | 12.823 | 40.490 | 78.422 | 96 | 0.94 | 0.24 |
| Ga | 1 | 2.402 | 12.931 | 40.588 | 78.474 | 102 | 0.99 | 0.25 |
| Ga | 1 | 2.339 | 12.045 | 40.413 | 78.386 | 92 | 0.89 | 0.23 |
| Ga | 1 | 2.480 | 12.483 | 40.387 | 78.369 | 90 | 0.88 | 0.22 |
| Ga | 1 | 2.498 | 11.043 | 40.023 | 78.184 | 70 | 0.68 | 0.17 |
| Ga | 1 | 2.459 | 12.244 | 40.286 | 78.318 | 84 | 0.83 | 0.21 |
| Ga | 1 | 2.566 | 11.506 | 40.161 | 78.254 | 77 | 0.76 | 0.19 |
| Ga | 1 | 2.578 | 11.497 | 40.167 | 78.257 | 78 | 0.76 | 0.19 |
| Ga | 1 | 2.578 | 11.131 | 40.081 | 78.213 | 73 | 0.71 | 0.18 |
| Ga | 1 | 2.504 | 12.510 | 40.330 | 78.339 | 87 | 0.85 | 0.21 |
| Ga | 1 | 2.465 | 12.921 | 40.468 | 78.410 | 95 | 0.92 | 0.23 |
| Ga | 1 | 2.478 | 12.082 | 40.254 | 78.301 | 83 | 0.81 | 0.20 |
| Ga | 1 | 2.587 | 10.810 | 40.001 | 78.172 | 68 | 0.67 | 0.17 |
| Ga | 1 | 2.421 | 12.202 | 40.355 | 78.353 | 88 | 0.86 | 0.22 |
| Ga | 1 | 2.427 | 12.776 | 40.490 | 78.422 | 96 | 0.94 | 0.24 |
| Ga | 1 | 2.407 | 12.557 | 40.517 | 78.438 | 98 | 0.95 | 0.24 |
| Ga | 1 | 2.427 | 12.674 | 40.459 | 78.407 | 94 | 0.92 | 0.23 |
| Ga | 1 | 2.344 | 11.811 | 40.350 | 78.353 | 89 | 0.86 | 0.22 |
| Ga | 1 | 2.416 | 12.556 | 40.504 | 78.431 | 97 | 0.94 | 0.24 |
| Ga | 1 | 2.362 | 11.779 | 40.307 | 78.331 | 86 | 0.84 | 0.21 |
| Ga | 1 | 2.434 | 12.662 | 40.471 | 78.413 | 95 | 0.93 | 0.23 |
| Ga | 1 | 2.464 | 12.873 | 40.486 | 78.420 | 96 | 0.93 | 0.24 |

## Limits

As a test, six supercells were drawn from the harmonic phonons' own distribution of displacements, with zero-point motion. This is the rms force that the harmonic constants miss in them, as a share of the whole, at the first of 100, 300 and 600 K where it passes 40%. The test's supercell is smaller than the phonons', and has harmonic constants of its own. A large share need not shift an element's mean frequency much.

| T (K) | All atoms of ordering F2-183 | Co | Zn | Ga |
| --- | --- | --- | --- | --- |
| 300 | 37% | 25% | 42% | 39% |
| 600 | 57% | 34% | 66% | 56% |

| T (K) | All atoms of ordering F2-567 | Co | Ga | Zn |
| --- | --- | --- | --- | --- |
| 300 | 37% | 27% | 37% | 44% |
| 600 | 54% | 34% | 54% | 62% |

The motion is harmonic, so the peaks are symmetric. These values have no error bar of their own. In ordering F2-183 57% of the rms force at 600 K isn't harmonic, so its values at that temperature and above are rough. For Zn in ordering F2-183 42% of the rms force isn't harmonic at 300 K, so that element's motion is rough from there. In ordering F2-567 54% of the rms force at 600 K isn't harmonic, so its values at that temperature and above are rough. For Zn in ordering F2-567 44% of the rms force isn't harmonic at 300 K, so that element's motion is rough from there. The Zn–Ga shell has no clear end, as the next distance after 3.335 Å is 3.507 Å. The Ga–Ga shell has no clear end, as the next distance after 3.248 Å is 3.389 Å.
